# Searches of neighbouring compositions: MnSnOF6

DFT here is VASP in r²SCAN+rVV10. “The potential” is a learned interatomic potential.

MnSn2OF10, as DFT relaxed it:
P1; a 7.653, b 7.823, c 7.951, α 78.4, β 72.3, γ 60.9
Mn 0.830 0.241 0.679
Mn 0.200 0.749 0.266
Sn 0.808 0.744 0.745
Sn 0.217 0.251 0.203
Sn 0.721 0.242 0.206
Sn 0.310 0.745 0.737
O 0.297 0.379 0.564
O 0.338 0.224 0.649
F 0.736 0.017 0.769
F 0.283 0.981 0.173
F 0.340 0.296 0.964
F 0.689 0.708 0.988
F 0.290 0.787 0.491
F 0.533 0.483 0.684
F 0.501 0.507 0.255
F 0.495 0.154 0.268
F 0.743 0.203 0.450
F 0.082 0.662 0.807
F 0.942 0.335 0.143
F 0.538 0.830 0.674
F 0.943 0.781 0.498
F 0.087 0.210 0.450
F 0.126 0.521 0.253
F 0.929 0.969 0.173
F 0.890 0.475 0.698
F 0.098 0.017 0.772
F 0.316 0.704 0.984
F 0.717 0.285 0.959
Mn has 7 F at 2.12–2.22 Å; Sn has 6 F at 1.90–2.07 Å; O–O contacts of 1.21 Å.

The relaxation of MnSn2OF10 on the coarser k-mesh, printed by the script:
step   energy/eV  volume/Å³  force/(eV/Å)  pressure/GPa  cycles
   1  -268.40847    397.986        0.5211         2.056      41
   2  -268.41238    390.076        0.5352           2.7      16
   3  -268.48377    390.359        0.1689        -0.214      15
   4   -268.5079     397.68         0.146        -0.853      16
   5  -268.51719    394.522        0.0537        -0.016      15
   6  -268.51428    394.447        0.0807         0.295      17
   7   -268.5196    395.214        0.0312        -0.001      13

VASP's OSZICAR for MnSn2OF10, on the final 4×4×3 k-mesh:
       N       E                     dE             d eps       ncg     rms          rms(c)
DAV:   1    -0.268519070806E+03   -0.26852E+03   -0.49355E-04 23608   0.171E-01    0.540E-03
DAV:   2    -0.268519074093E+03   -0.32869E-05   -0.51813E-05 16776   0.600E-02    0.516E-03
DAV:   3    -0.268519073547E+03    0.54563E-06   -0.59886E-06 13592   0.339E-02    0.406E-03
DAV:   4    -0.268519068584E+03    0.49627E-05   -0.28028E-06 13120   0.288E-02    0.151E-03
DAV:   5    -0.268519068446E+03    0.13809E-06   -0.18102E-06 12672   0.243E-02
   1 F= -.26851907E+03 E0= -.26851907E+03  d E =-.471740E-12  mag=    12.0000

Mn2SnO2F8, as DFT relaxed it:
P1; a 7.146, b 7.420, c 8.209, α 64.4, β 72.9, γ 65.8
Mn 0.885 0.666 0.808
Mn 0.668 0.869 0.144
Mn 0.332 0.132 0.856
Mn 0.115 0.335 0.191
Sn 0.839 0.245 0.688
Sn 0.161 0.756 0.312
O 0.617 0.207 0.348
O 0.382 0.793 0.654
O 0.320 0.678 0.798
O 0.680 0.320 0.203
F 0.457 0.706 0.311
F 0.543 0.294 0.689
F 0.595 0.860 0.904
F 0.878 0.381 0.421
F 0.861 0.812 0.322
F 0.196 0.896 0.045
F 0.405 0.141 0.096
F 0.762 0.516 0.721
F 0.238 0.484 0.279
F 0.926 0.645 0.063
F 0.139 0.188 0.677
F 0.074 0.355 0.937
F 0.916 0.965 0.671
F 0.804 0.104 0.955
F 0.122 0.619 0.579
F 0.084 0.036 0.329
Mn has 6 F at 2.08–2.22 Å; Sn has 6 F at 1.97–1.99 Å; O–O contacts of 1.21 Å.

The relaxation of Mn2SnO2F8 on the coarser k-mesh, printed by the script:
step   energy/eV  volume/Å³  force/(eV/Å)  pressure/GPa  cycles
   1  -242.81206    361.876        0.4683         1.059      25
   2  -242.82207    354.684        0.4886         1.762      14
   3  -242.88135    353.561        0.0794         0.158      15
   4   -242.8745    355.071        0.1491        -0.174      14
   5   -242.8902    354.409        0.0329         0.012      16

VASP's OSZICAR for Mn2SnO2F8, on the final 4×4×3 k-mesh:
       N       E                     dE             d eps       ncg     rms          rms(c)
DAV:   1     0.607131193173E+04    0.60713E+04   -0.94925E+04 26592   0.713E+03
DAV:   2     0.190218010873E+04   -0.41691E+04   -0.37327E+04 24554   0.187E+03
DAV:   3     0.209308713103E+03   -0.16929E+04   -0.15790E+04 26624   0.832E+02
DAV:   4    -0.229251382812E+03   -0.43856E+03   -0.40408E+03 28976   0.512E+02
DAV:   5    -0.328967943476E+03   -0.99717E+02   -0.91103E+02 30076   0.351E+02
DAV:   6    -0.350966620610E+03   -0.21999E+02   -0.20913E+02 30366   0.179E+02    0.602E+01
DAV:   7    -0.241204270658E+03    0.10976E+03   -0.13211E+02 29536   0.140E+02    0.428E+01
DAV:   8    -0.239569426899E+03    0.16348E+01   -0.16150E+01 30216   0.648E+01    0.314E+01
DAV:   9    -0.239660387618E+03   -0.90961E-01   -0.59395E+00 29752   0.347E+01    0.288E+01
DAV:  10    -0.242519998990E+03   -0.28596E+01   -0.28053E+00 29064   0.237E+01    0.198E+01
DAV:  11    -0.241771071651E+03    0.74893E+00   -0.65186E+00 28432   0.419E+01    0.127E+01
DAV:  12    -0.242249163991E+03   -0.47809E+00   -0.28808E+00 28888   0.266E+01    0.103E+01
DAV:  13    -0.242343800529E+03   -0.94637E-01   -0.46157E-01 28128   0.862E+00    0.824E+00
DAV:  14    -0.242902650888E+03   -0.55885E+00   -0.28727E-01 28384   0.880E+00    0.234E+00
DAV:  15    -0.242899175678E+03    0.34752E-02   -0.80307E-02 30088   0.335E+00    0.129E+00
DAV:  16    -0.242895730992E+03    0.34447E-02   -0.12774E-02 29264   0.113E+00    0.103E+00
DAV:  17    -0.242891298513E+03    0.44325E-02   -0.12858E-02 30088   0.178E+00    0.282E-01
DAV:  18    -0.242890977429E+03    0.32108E-03   -0.39100E-03 29718   0.628E-01    0.219E-01
DAV:  19    -0.242889830980E+03    0.11464E-02   -0.18738E-03 29512   0.589E-01    0.119E-01
DAV:  20    -0.242889507411E+03    0.32357E-03   -0.12522E-03 28676   0.363E-01    0.117E-01
DAV:  21    -0.242889283949E+03    0.22346E-03   -0.83339E-04 26204   0.458E-01    0.596E-02
DAV:  22    -0.242889340588E+03   -0.56639E-04   -0.49800E-04 25844   0.234E-01    0.584E-02
DAV:  23    -0.242889334958E+03    0.56295E-05   -0.42426E-05 17388   0.787E-02
   1 F= -.24288933E+03 E0= -.24288933E+03  d E =-.621808E-31  mag=    24.0010

MnF3, as DFT relaxed it:
C2/c; a 8.908, b 5.091, c 5.373, α 90.0, β 124.2, γ 90.0
Mn 4d 0.250 0.250 0.500
F 4e 0.000 0.650 0.750
F 8f 0.201 0.043 0.755
Mn has 6 F at 1.87–1.96 Å.

The relaxation of MnF3 on the coarser k-mesh, printed by the script:
step  energy/eV  volume/Å³  force/(eV/Å)  pressure/GPa  cycles
   1   -71.8471    109.342        0.0264        -1.186      21
   2  -71.85827    107.169        0.0337        -0.447      14
   3  -71.87564    103.162        0.0989        -0.623      15
   4   -71.8787    103.193        0.0645         0.586      14
   5  -71.88763    102.709        0.0421         0.166      15
   6  -71.89044    100.751        0.0552        -0.621      16
   7  -71.89199    100.645        0.0103         0.047      15
   8  -71.89225    100.751        0.0073         0.029      14

VASP's OSZICAR for MnF3, on the final 8×8×8 k-mesh:
       N       E                     dE             d eps       ncg     rms          rms(c)
DAV:   1     0.138073794184E+04    0.13807E+04   -0.43695E+04 46069   0.246E+03
DAV:   2     0.923491000810E+02   -0.12884E+04   -0.12068E+04 47154   0.121E+03
DAV:   3    -0.101098135855E+03   -0.19345E+03   -0.18076E+03 57973   0.456E+02
DAV:   4    -0.112305786700E+03   -0.11208E+02   -0.10816E+02 58223   0.122E+02
DAV:   5    -0.112732571073E+03   -0.42678E+00   -0.41606E+00 55384   0.200E+01
DAV:   6    -0.112762940748E+03   -0.30370E-01   -0.30075E-01 57568   0.547E+00    0.232E+01
DAV:   7    -0.745575987395E+02    0.38205E+02   -0.29384E+01 47920   0.114E+02    0.124E+01
DAV:   8    -0.718637233541E+02    0.26939E+01   -0.13370E+01 56776   0.786E+01    0.593E+00
DAV:   9    -0.719434950886E+02   -0.79772E-01   -0.51576E-01 54231   0.981E+00    0.423E+00
DAV:  10    -0.718446140508E+02    0.98881E-01   -0.66065E-01 48016   0.119E+01    0.171E+00
DAV:  11    -0.718802075607E+02   -0.35594E-01   -0.52731E-02 50168   0.505E+00    0.580E-01
DAV:  12    -0.718834108716E+02   -0.32033E-02   -0.99143E-03 54248   0.260E+00    0.272E-01
DAV:  13    -0.718852936581E+02   -0.18828E-02   -0.32824E-03 53752   0.133E+00    0.948E-02
DAV:  14    -0.718856652725E+02   -0.37161E-03   -0.38250E-04 52424   0.824E-01    0.869E-02
DAV:  15    -0.718856957163E+02   -0.30444E-04   -0.18099E-04 56648   0.261E-01    0.394E-02
DAV:  16    -0.718857107417E+02   -0.15025E-04   -0.49023E-05 52208   0.136E-01    0.176E-02
DAV:  17    -0.718857048438E+02    0.58979E-05   -0.35677E-06 27632   0.654E-02    0.970E-03
DAV:  18    -0.718857234844E+02   -0.18641E-04   -0.46082E-06 26112   0.718E-02    0.375E-03
DAV:  19    -0.718857279749E+02   -0.44905E-05   -0.10381E-06 21640   0.395E-02    0.211E-03
DAV:  20    -0.718857269123E+02    0.10626E-05   -0.12353E-06 22520   0.280E-02
   1 F= -.71885727E+02 E0= -.71884528E+02  d E =-.239870E-02  mag=     8.0000

O, as DFT relaxed it:
C2/m; a 5.628, b 3.272, c 4.215, α 90.0, β 121.6, γ 90.0
O 4i 0.521 0.500 0.156
O–O contacts of 1.21 Å.

The relaxation of O on the coarser k-mesh, printed by the script:
step  energy/eV  volume/Å³  force/(eV/Å)  pressure/GPa  cycles
   1    -11.602     37.096        1.6861          -3.3      19
   2   -11.6032     36.359        1.6812        -3.323      12
   3   -11.6108     32.084        1.4125         -2.62      13
   4  -11.61164     31.813        1.3278         3.004      12
   5  -11.62405     36.474        0.3525        -0.935      14
   6  -11.62739     34.811        0.1658        -0.515      12
   7  -11.62689     31.366        0.0635          0.44      13
   8  -11.63092     33.064        0.2554        -0.515      13
   9  -11.63252     32.194          0.31        -0.506      11
  10  -11.63317      32.34        0.2846         0.635      12
  11  -11.63546     32.888        0.1296        -0.302      12
  12  -11.63578     32.996        0.1049        -0.259      11
  13  -11.63597     33.188        0.0408        -0.013      12
  14  -11.63599     33.132        0.0681        -0.212      12
  15  -11.63602     33.067        0.0033        -0.077      12

VASP's OSZICAR for O, on the final 13×12×9 k-mesh:
       N       E                     dE             d eps       ncg     rms          rms(c)
DAV:   1     0.924235187546E+02    0.92424E+02   -0.59968E+03 53452   0.733E+02
DAV:   2    -0.907791549631E+01   -0.10150E+03   -0.86574E+02 66642   0.289E+02
DAV:   3    -0.157691580353E+02   -0.66912E+01   -0.65895E+01 77135   0.691E+01
DAV:   4    -0.158821616989E+02   -0.11300E+00   -0.11291E+00 70098   0.115E+01
DAV:   5    -0.158847937027E+02   -0.26320E-02   -0.26316E-02 74327   0.192E+00
DAV:   6    -0.158848735420E+02   -0.79839E-04   -0.79832E-04 71868   0.349E-01    0.607E+00
DAV:   7    -0.115517171239E+02    0.43332E+01   -0.76151E-01 62070   0.124E+01    0.411E+00
DAV:   8    -0.116418191329E+02   -0.90102E-01   -0.29687E-01 72993   0.553E+00    0.193E+00
DAV:   9    -0.116138669820E+02    0.27952E-01   -0.87754E-02 82262   0.281E+00    0.983E-01
DAV:  10    -0.116348087841E+02   -0.20942E-01   -0.29323E-02 63256   0.196E+00    0.320E-01
DAV:  11    -0.116356508221E+02   -0.84204E-03   -0.21245E-03 70067   0.524E-01    0.127E-01
DAV:  12    -0.116357506184E+02   -0.99796E-04   -0.32597E-04 62289   0.226E-01    0.687E-02
DAV:  13    -0.116358714025E+02   -0.12078E-03   -0.10593E-04 60684   0.107E-01    0.123E-02
DAV:  14    -0.116358758479E+02   -0.44454E-05   -0.63748E-06 76452   0.201E-02    0.783E-03
DAV:  15    -0.116358775286E+02   -0.16807E-05   -0.58867E-06 61994   0.245E-02    0.395E-03
DAV:  16    -0.116358774535E+02    0.75158E-07   -0.82432E-07 63200   0.829E-03
   1 F= -.11635877E+02 E0= -.11635877E+02  d E =-.857000E-19  mag=     2.0000

SnF4, as DFT relaxed it:
I4/mmm; a 4.067, b 4.067, c 7.699, α 90.0, β 90.0, γ 90.0
Sn 2a 0.000 0.000 0.000
F 4e 0.000 0.000 0.755
F 4c 0.500 0.000 0.000
Sn has 6 F at 1.89–2.03 Å.

The relaxation of SnF4 on the coarser k-mesh, printed by the script:
step  energy/eV  volume/Å³  force/(eV/Å)  pressure/GPa  cycles
   1  -48.77392      69.82        0.0803        -1.944       8
   2  -48.79527     68.429        0.0442        -1.479      11
   3  -48.82837     65.892        0.0393        -0.676      11
   4    -48.841     63.399        0.1146          0.47      10
   5   -48.8415      63.66        0.0203          0.11       8

VASP's OSZICAR for SnF4, on the final 7×7×6 k-mesh:
       N       E                     dE             d eps       ncg     rms          rms(c)
DAV:   1    -0.488436211012E+02   -0.48844E+02   -0.11081E+00  9792   0.336E+01    0.158E+00
DAV:   2    -0.488415600262E+02    0.20611E-02   -0.69490E-02 10496   0.425E+00    0.113E+00
DAV:   3    -0.488412252901E+02    0.33474E-03   -0.71891E-03 10520   0.201E+00    0.453E-01
DAV:   4    -0.488414533693E+02   -0.22808E-03   -0.14096E-03 11764   0.754E-01    0.105E-01
DAV:   5    -0.488414528737E+02    0.49556E-06   -0.11507E-04 11612   0.249E-01    0.279E-02
DAV:   6    -0.488414437424E+02    0.91313E-05   -0.22524E-05 11880   0.119E-01    0.137E-02
DAV:   7    -0.488414429749E+02    0.76753E-06   -0.32001E-06  7116   0.374E-02
   1 F= -.48841443E+02 E0= -.48841443E+02  d E =-.850782E-18

MnO2, as DFT relaxed it:
Pnnm; a 4.321, b 4.447, c 2.858, α 90.0, β 90.0, γ 90.0
Mn 2a 0.000 0.000 0.000
O 4g 0.787 0.178 0.500
Mn has 6 O at 1.87–1.89 Å.

The relaxation of MnO2 on the coarser k-mesh, printed by the script:
step  energy/eV  volume/Å³  force/(eV/Å)  pressure/GPa  cycles
   1   -67.5598     55.299        0.0757        -1.594      18
   2  -67.56255     54.883        0.0032         0.162      11
   3  -67.56262     54.907        0.0017        -0.009      12

VASP's OSZICAR for MnO2, on the final 8×5×5 k-mesh:
       N       E                     dE             d eps       ncg     rms          rms(c)
DAV:   1     0.622749774495E+03    0.62275E+03   -0.35159E+04 12992   0.225E+03
DAV:   2    -0.771663709594E+02   -0.69992E+03   -0.65384E+03 13696   0.839E+02
DAV:   3    -0.109125435384E+03   -0.31959E+02   -0.31671E+02 14384   0.183E+02
DAV:   4    -0.109699461624E+03   -0.57403E+00   -0.57371E+00 11904   0.255E+01
DAV:   5    -0.109747635386E+03   -0.48174E-01   -0.48169E-01 13888   0.726E+00
DAV:   6    -0.109749088749E+03   -0.14534E-02   -0.14533E-02 13504   0.137E+00    0.328E+01
DAV:   7    -0.694841016183E+02    0.40265E+02   -0.25998E+01 11760   0.138E+02    0.129E+01
DAV:   8    -0.681355151820E+02    0.13486E+01   -0.23008E+01 17104   0.102E+02    0.104E+01
DAV:   9    -0.679385824138E+02    0.19693E+00   -0.10264E+01 13952   0.808E+01    0.542E+00
DAV:  10    -0.675041170531E+02    0.43447E+00   -0.16571E+00 16784   0.268E+01    0.197E+00
DAV:  11    -0.676005203330E+02   -0.96403E-01   -0.33333E-01 15200   0.780E+00    0.219E+00
DAV:  12    -0.675638029535E+02    0.36717E-01   -0.18769E-01 15472   0.115E+01    0.367E-01
DAV:  13    -0.675632481666E+02    0.55479E-03   -0.25981E-02 17120   0.255E+00    0.354E-01
DAV:  14    -0.675633409771E+02   -0.92810E-04   -0.36771E-03 13968   0.163E+00    0.115E-01
DAV:  15    -0.675632297936E+02    0.11118E-03   -0.55093E-04 17120   0.274E-01    0.486E-02
DAV:  16    -0.675631964183E+02    0.33375E-04   -0.64730E-05 15968   0.118E-01    0.132E-02
DAV:  17    -0.675631969713E+02   -0.55291E-06   -0.11965E-05  9984   0.685E-02
   1 F= -.67563197E+02 E0= -.67563197E+02  d E =-.312720E-12  mag=     5.9999

The lowest states of the two searches for MnSn2OF10, in the potential:
group  atoms  Å³/atom  meV/atom
P1        28    14.21       0.0
P1        28    14.21       0.0
P1        28    14.26       2.2
P1        28    14.75       5.4
P1        28    14.74       5.4
P-1       56    14.76       5.5
P-1       28    14.75       5.6
P1        28    14.58       6.1
P1        28    13.68       9.4
P1        56    14.17      11.4
P1        28    14.11      11.5
P1        28    15.13      12.5

The lowest of them:
P1; a 7.625, b 7.836, c 7.986, α 78.9, β 72.6, γ 61.1
Mn 0.829 0.242 0.680
Mn 0.200 0.748 0.265
Sn 0.809 0.745 0.742
Sn 0.216 0.250 0.205
Sn 0.720 0.244 0.207
Sn 0.310 0.746 0.736
O 0.300 0.376 0.564
O 0.341 0.222 0.647
F 0.740 0.015 0.761
F 0.283 0.981 0.183
F 0.333 0.289 0.967
F 0.693 0.713 0.982
F 0.296 0.777 0.494
F 0.528 0.484 0.694
F 0.503 0.507 0.247
F 0.494 0.159 0.263
F 0.737 0.212 0.449
F 0.083 0.665 0.800
F 0.941 0.332 0.149
F 0.538 0.827 0.677
F 0.942 0.776 0.498
F 0.085 0.216 0.449
F 0.132 0.517 0.250
F 0.926 0.973 0.181
F 0.888 0.478 0.700
F 0.102 0.015 0.764
F 0.308 0.713 0.982
F 0.724 0.276 0.962
Mn has 7 F at 2.13–2.24 Å; Sn has 6 F at 1.88–2.05 Å; O–O contacts of 1.20 Å.

The lowest states of the two searches for Mn2SnOF10, in the potential:
group  atoms  Å³/atom  meV/atom
P1        56    13.46       0.0
P1        56    13.34       0.1
P1        56    13.48       1.6
P1        56    13.35       3.9
P1        56    13.35       6.0
P1        56    13.43       6.1
P1        56    13.79      10.1
P1        56    13.88      10.8
P1        56    14.04      11.5
P1        56    14.05      11.5
P1        56    14.07      11.5
P1        56    13.98      11.6

The lowest of them:
P1; a 7.391, b 7.469, c 15.582, α 85.7, β 85.1, γ 61.6
Mn 0.984 0.981 0.003
Mn 0.511 0.532 0.260
Mn 0.483 0.972 0.001
Mn 0.010 0.534 0.260
Mn 0.985 0.481 0.503
Mn 0.510 0.033 0.760
Mn 0.484 0.471 0.501
Mn 0.008 0.035 0.760
Sn 0.014 0.031 0.262
Sn 0.483 0.474 0.005
Sn 0.013 0.532 0.763
Sn 0.484 0.974 0.505
O 0.497 0.066 0.233
O 0.629 0.037 0.177
O 0.492 0.570 0.732
O 0.631 0.532 0.678
F 0.304 0.812 0.253
F 0.723 0.251 0.267
F 0.572 0.185 0.473
F 0.404 0.257 0.034
F 0.184 0.558 0.478
F 0.308 0.461 0.283
F 0.530 0.537 0.388
F 0.028 0.049 0.381
F 0.783 0.908 0.021
F 0.712 0.605 0.238
F 0.426 0.905 0.104
F 0.053 0.587 0.152
F 0.001 0.010 0.139
F 0.931 0.816 0.288
F 0.479 0.938 0.388
F 0.780 0.265 0.007
F 0.965 0.476 0.375
F 0.088 0.251 0.232
F 0.500 0.496 0.127
F 0.196 0.701 0.011
F 0.303 0.312 0.753
F 0.721 0.751 0.768
F 0.571 0.686 0.973
F 0.405 0.756 0.534
F 0.183 0.058 0.977
F 0.307 0.962 0.783
F 0.529 0.038 0.888
F 0.028 0.550 0.881
F 0.783 0.408 0.521
F 0.710 0.106 0.738
F 0.426 0.403 0.604
F 0.052 0.088 0.653
F 0.000 0.511 0.639
F 0.930 0.316 0.789
F 0.480 0.438 0.887
F 0.781 0.765 0.507
F 0.964 0.977 0.875
F 0.085 0.752 0.733
F 0.501 0.995 0.628
F 0.197 0.201 0.512
Mn has 5 or 6 F at 1.72–2.16 Å; Sn has 6 F at 1.87–2.00 Å; O–O contacts of 1.20 Å.

The lowest states of the two searches for MnSn2O2F8, in the potential:
group  atoms  Å³/atom  meV/atom
P1        52    15.24       0.0
P1        52    15.35       0.9
P1        52    15.50       1.8
P1        52    15.63       2.2
P1        52    15.62       2.3
C2        26    15.12       7.0
P1        26    13.87      20.5
P1        26    13.79      24.6
P1        26    14.12      25.5
P1        26    13.83      25.9
P1        26    13.73      26.1
P1        26    14.08      26.2

The lowest of them:
P1; a 7.695, b 7.833, c 13.147, α 90.0, β 90.0, γ 90.1
Mn 0.497 0.010 0.540
Mn 0.002 0.512 0.540
Mn 0.000 0.515 0.040
Mn 0.505 0.017 0.040
Sn 0.242 0.015 0.790
Sn 0.271 0.515 0.789
Sn 0.498 0.516 0.556
Sn 0.002 0.017 0.558
Sn 0.731 0.512 0.289
Sn 0.761 0.011 0.290
Sn 0.001 0.009 0.058
Sn 0.504 0.511 0.056
O 0.449 0.572 0.696
O 0.802 0.675 0.797
O 0.063 0.071 0.697
O 0.754 0.822 0.801
O 0.939 0.956 0.197
O 0.198 0.352 0.294
O 0.553 0.455 0.196
O 0.253 0.209 0.306
F 0.435 0.561 0.907
F 0.085 0.059 0.910
F 0.235 0.971 0.503
F 0.100 0.466 0.894
F 0.559 0.751 0.518
F 0.442 0.271 0.561
F 0.089 0.468 0.689
F 0.743 0.465 0.581
F 0.972 0.770 0.576
F 0.021 0.252 0.506
F 0.754 0.054 0.583
F 0.425 0.967 0.691
F 0.417 0.968 0.892
F 0.187 0.761 0.802
F 0.328 0.262 0.800
F 0.263 0.553 0.501
F 0.918 0.967 0.410
F 0.675 0.765 0.300
F 0.739 0.474 0.001
F 0.585 0.058 0.392
F 0.030 0.256 0.076
F 0.982 0.775 0.006
F 0.578 0.060 0.191
F 0.248 0.974 0.083
F 0.443 0.275 0.017
F 0.560 0.756 0.062
F 0.259 0.562 0.081
F 0.815 0.265 0.303
F 0.902 0.561 0.394
F 0.567 0.466 0.407
F 0.913 0.559 0.189
F 0.768 0.055 0.003
Mn has 6 F at 2.08–2.11 Å; Sn has 6 O/F at 1.89–2.08 Å; O–O contacts of 1.21 Å.

The lowest states of the two searches for Mn2SnO2F8, in the potential:
group  atoms  Å³/atom  meV/atom
P-1       26    13.92       0.0
P-1       26    13.91       0.0
P-1       26    13.95       7.4
P-1       26    13.98       7.4
P1        26    14.28       7.9
P-1       26    14.14       9.0
P-1       26    13.58       9.5
P-1       26    14.00       9.8
P1        26    13.82      22.7
P21/c     26    14.85      23.6
C2/m      13    15.57      27.6
P1        26    13.18      28.0

The lowest of them:
P1; a 7.168, b 7.445, c 8.309, α 65.1, β 71.8, γ 65.9
Mn 0.891 0.663 0.809
Mn 0.662 0.872 0.142
Mn 0.338 0.128 0.858
Mn 0.109 0.337 0.191
Sn 0.849 0.236 0.695
Sn 0.151 0.764 0.305
O 0.605 0.211 0.357
O 0.396 0.791 0.643
O 0.327 0.680 0.784
O 0.673 0.319 0.215
F 0.442 0.717 0.304
F 0.557 0.283 0.697
F 0.599 0.860 0.902
F 0.890 0.370 0.435
F 0.855 0.818 0.315
F 0.193 0.901 0.044
F 0.401 0.140 0.098
F 0.768 0.501 0.736
F 0.231 0.499 0.265
F 0.912 0.637 0.070
F 0.145 0.183 0.685
F 0.088 0.363 0.930
F 0.928 0.960 0.676
F 0.807 0.099 0.956
F 0.110 0.630 0.565
F 0.072 0.040 0.323
Mn has 6 F at 2.07–2.22 Å; Sn has 6 F at 1.95–1.97 Å; O–O contacts of 1.20 Å.

The lowest states of the two searches for MnSn3O2F12, in the potential:
group  atoms  Å³/atom  meV/atom
P1        36    13.56       0.0
P1        36    13.60       1.1
P1        36    13.29       6.4
P1        36    13.49       8.1
P1        36    13.52       8.2
P1        36    13.47       9.1
P1        18    12.93      44.9
P1        18    13.19      46.3
P1        36    13.08      46.8
P1        18    13.29      48.3
P1        36    13.09      48.4
P1        36    13.21      48.5

The lowest of them:
P1; a 5.307, b 5.711, c 16.302, α 93.7, β 98.0, γ 90.3
Mn 0.306 0.483 0.165
Mn 0.938 0.631 0.771
Sn 0.223 0.987 0.997
Sn 0.698 0.309 0.011
Sn 0.802 0.074 0.466
Sn 0.357 0.442 0.597
Sn 0.773 0.559 0.319
Sn 0.460 0.134 0.801
O 0.969 0.013 0.226
O 0.181 0.060 0.214
O 0.414 0.234 0.073
O 0.484 0.091 0.923
F 0.070 0.501 0.657
F 0.167 0.336 0.802
F 0.574 0.737 0.235
F 0.934 0.314 0.396
F 0.651 0.319 0.542
F 0.144 0.175 0.532
F 0.072 0.764 0.911
F 0.610 0.603 0.968
F 0.998 0.261 0.948
F 0.896 0.009 0.051
F 0.593 0.309 0.247
F 0.920 0.456 0.107
F 0.308 0.744 0.075
F 0.765 0.957 0.789
F 0.249 0.653 0.517
F 0.250 0.858 0.766
F 0.776 0.858 0.547
F 0.490 0.076 0.396
F 0.441 0.183 0.676
F 0.599 0.627 0.674
F 0.948 0.845 0.386
F 0.540 0.591 0.397
F 0.672 0.417 0.817
F 0.079 0.540 0.267
Mn has 6 or 7 O/F at 2.10–2.36 Å; Sn has 6 O/F at 1.87–2.11 Å; O–O contacts of 1.21 Å.

The lowest of them:
P1; a 7.278, b 7.630, c 12.875, α 73.3, β 89.9, γ 61.7
Mn 0.007 0.507 0.495
Mn 0.006 0.504 0.996
Mn 0.506 0.504 0.996
Mn 0.509 0.506 0.497
Mn 0.758 0.504 0.246
Mn 0.256 0.505 0.746
Sn 0.008 0.006 0.496
Sn 0.504 0.004 0.995
O 0.164 0.800 0.204
O 0.408 0.212 0.327
O 0.979 0.928 0.171
O 0.467 0.088 0.277
F 0.908 0.827 0.463
F 0.098 0.825 0.649
F 0.035 0.553 0.852
F 0.414 0.184 0.841
F 0.428 0.554 0.852
F 0.479 0.457 0.641
F 0.106 0.187 0.527
F 0.920 0.184 0.342
F 0.979 0.454 0.140
F 0.596 0.822 0.148
F 0.585 0.453 0.140
F 0.541 0.551 0.353
F 0.231 0.552 0.024
F 0.084 0.458 0.639
F 0.287 0.826 0.464
F 0.280 0.462 0.468
F 0.225 0.183 0.027
F 0.405 0.823 0.964
F 0.780 0.456 0.968
F 0.930 0.556 0.351
F 0.730 0.186 0.528
F 0.733 0.555 0.524
F 0.783 0.824 0.964
F 0.599 0.187 0.025
Mn has 6 F at 1.81–2.11 Å; Sn has 6 F at 1.95–1.96 Å; O–O contacts of 1.21 Å.
